# Charges and bonding: KY6AgAuBr21, polymorph F1

Calculated with VASP (r²SCAN+rVV10, r²SCAN and HSE06).

The nominal charges in KY6AgAuBr21 are K +1, Y +3, Ag +1, Au +1 and Br -1.

Charges and bonding of KY6AgAuBr21 in polymorph F1
Structure: F1-1 (P-1), 60 atoms, standing for 91% of the weight at 300 K
That share includes any other orderings that were assigned to it
Method: Bader basins of the density in r²SCAN with rVV10, by critic2

Bader charges (e) and basin volumes (Å³), as each element's mean (± is the change with lighter settings and to HSE06, and at least 0.01)
K: +0.83 ± 0.01, nominal charge +1, volume 21.4
Y: +2.08 ± 0.02, nominal charge +3, volume 14.9
Ag: +0.51 ± 0.01, nominal charge +1, volume 21.0
Au: +0.19 ± 0.02, nominal charge +1, volume 29.6
Br: -0.67 ± 0.01, nominal charge -1, volume 40.1, sites from -0.72 to -0.44
Nominal charges are assumed with the formula, for every polymorph alike, and need not be this structure's oxidation states

Hirshfeld charges (e), as each element's mean
K +0.18, Y +0.41, Ag +0.21, Au +0.14, Br -0.14

Least density on the line between neighbours (e/Å³), as a mean, with their mean distance and the ELF there
Au–Br: 0.62 at 2.43 Å, ELF 0.34
Y–Br: 0.28 at 2.80 Å, ELF 0.19
Ag–Br: 0.24 at 2.84 Å, ELF 0.14
Ag–Au: 0.19 at 2.97 Å, ELF 0.11
K–Br: 0.09 at 3.21 Å, ELF 0.04
Y–Au: 0.08 at 3.67 Å, ELF 0.06
K–K: 0.02 at 4.31 Å, ELF 0.01

Range of the smooth density's electrostatic energy at the nuclei, among each element's sites (eV; not core levels: no exchange, correlation or one-centre terms)
K 0.00, Y 0.32, Ag 0.00, Au 0.00, Br 1.07

Wall time and hardware
Rough PBE steps, only to start the orbitals (for the charges), in VASP at 600 eV, 60 atoms of F1-1 (P-1), 4 k-points, 316 bands: 975 s on 16 CPU cores (AMD EPYC)
r²SCAN+rVV10, self-consistent (for the charges), in VASP at 600 eV, 60 atoms of F1-1 (P-1), 4 k-points, 316 bands: 2051 s on 16 CPU cores (AMD EPYC)
r²SCAN+rVV10, ELF of converged orbitals (for the charges), in VASP at 600 eV, 60 atoms of F1-1 (P-1), 4 k-points, 316 bands: 39 s on 16 CPU cores (AMD EPYC)
Rough PBE steps, only to start the orbitals (for the charges' error bars), in VASP at 500 eV, 60 atoms of F1-1 (P-1), 1 k-point, 316 bands: 169 s on 16 CPU cores (AMD EPYC)
r²SCAN, self-consistent (for the charges' error bars), in VASP at 500 eV, 60 atoms of F1-1 (P-1), 1 k-point, 316 bands: 246 s on 16 CPU cores (AMD EPYC)
HSE06, self-consistent from converged r²SCAN orbitals (for the charges' error bars), in VASP at 500 eV, 60 atoms of F1-1 (P-1), 1 k-point, 320 bands: 1025 s on 16 CPU cores (AMD EPYC)
Bader basins in critic2, 60 atoms of F1-1 (P-1), grid 192×216×270: 57.2 s with 16 CPU threads (AMD EPYC)
Hirshfeld charges in critic2, 60 atoms of F1-1 (P-1), grid 192×216×270: 75.2 s with 16 CPU threads (AMD EPYC)
